# Thermal conductivity of the lattice: LiLaYGe3Se9Cl, polymorph S14

The nominal charges in LiLaYGe3Se9Cl are Li +1, La +3, Y +3, Ge +4, Se -2 and Cl -1.

Thermal conductivity of the lattice of polymorph S14, from three-phonon and isotope scattering in the learned potential (phono3py, relaxation times, with the terms between branches)
| T (K) | Mean over directions (W/(m K)) | Share from coherence between branches |
| --- | --- | --- |
| 100 | 0.511 | 36% |
| 200 | 0.422 | 58% |
| 300 | 0.384 | 69% |
| 600 | 0.331 | 81% |
| 900 | 0.309 | 86% |

At 300 K, in W/(m K)
| Mean | Error bar | Along a | Along b | Along c | Mean with 30 nm grains |
| --- | --- | --- | --- | --- | --- |
| 0.38 | ±0.11 | 0.234 | 0.231 | 0.699 | 0.357 |

Sources of the error bar of S14, added in quadrature
| Source | Arithmetic | Change (W/(m K)) |
| --- | --- | --- |
| Mesh, carried on to an endless one | (0.384 − 0.341)/(∛(48/18) − 1) | 0.111 |
| Range of the constants | 0.345 − 0.341 | 0.004 |

Diffusivity κ/C and effusivity √(κC) of S14, from the mean conductivity and the harmonic heat capacity
| T (K) | κ (W/(m K)) | C (MJ/(m³ K)) | Diffusivity (mm²/s) | Effusivity (W √s/(m² K)) |
| --- | --- | --- | --- | --- |
| 100 | 0.511 | 0.893 | 0.572 | 680 |
| 300 | 0.384 | 1.28 | 0.300 | 700 |
| 600 | 0.331 | 1.34 | 0.248 | 670 |

The modes of S14 at 300 K, with medians weighted by the heat carried as particles
| Median frequency (THz) | Speed (km/s) | Lifetime (ps) | Mean free path (nm) |
| --- | --- | --- | --- |
| 1.1 | 1.20 | 2.5 | 2.8 |

Anharmonicity of S14
| T (K) | Width ÷ frequency, capped at 100%, mean by heat capacity | Heat capacity in overdamped modes | Anharmonic share of the rms force |
| --- | --- | --- | --- |
| 100 | 1.5% | 0.0% | 16% |
| 300 | 4.1% | 0.0% | 23% |
| 600 | 8.1% | 0.0% | 36% |

Limits and warnings
The bar is the mean's alone, and covers the mesh and the range of the third-order constants, but those constants weren't tested against DFT for S14. It doesn't cover the harmonic supercell's size, four-phonon scattering, the shift of frequencies with temperature or defects, which may matter more.
In S14 a coarser mesh changes the value at 300 K by −11%, so it isn't converged to better than that.
For Li in S14 41% of the rms force isn't harmonic at 300 K, so that element's motion is rough from there.
No separate long-range electric term is added to the phonons, so the splitting of longitudinal from transverse optical modes is missing at Γ and rough near it.
The values are for a perfect crystal, and assume that the phase survives at each temperature.

Wall time and hardware
The test of anharmonicity, the third-order constants and phono3py's three runs, in the learned potential, for S14 (64 atoms in the cell): 1,304 s on one H100 and 20 CPU cores, both shared with up to five other calculations.


